# More states and competing phases in DFT: K2TlAgHg2Sb6O18

DFT here is VASP in r²SCAN+rVV10.

Ag8Hg3, as DFT relaxed it:
C2/m; a 9.383, b 4.200, c 10.377, α 90.0, β 103.9, γ 90.0
Ag 4i 0.225 0.500 0.089
Ag 4i 0.045 0.500 0.818
Ag 4i 0.319 0.500 0.729
Ag 4i 0.138 0.500 0.453
Hg 2a 0.000 0.000 0.000
Hg 4i 0.406 0.500 0.361
Ag has 12 neighbours at 2.90–3.01 Å; Hg has 12 neighbours at 2.90–3.01 Å.

The relaxation of Ag8Hg3 on the coarser k-mesh, printed by the script:
step   energy/eV  volume/Å³  force/(eV/Å)  pressure/GPa  cycles
   1  -296.05994    202.937        0.0475        -2.123      10
   2  -296.11138    200.351        0.0242        -0.955      11
   3  -296.12671    197.475         0.016         0.441      12
   4  -296.12719    198.286        0.0058        -0.026      15
   5  -296.12756    198.289        0.0149         0.193      13
   6  -296.12729    198.488        0.0098         -0.09      16
   7  -296.12752    198.437        0.0055        -0.054      15

VASP's OSZICAR for Ag8Hg3, on the final 9×7×4 k-mesh:
       N       E                     dE             d eps       ncg     rms          rms(c)
DAV:   1    -0.296285536201E+03   -0.29629E+03   -0.36123E+00 43368   0.161E+01    0.315E+00
DAV:   2    -0.296172365306E+03    0.11317E+00   -0.61786E-01 48320   0.841E+00    0.134E+00
DAV:   3    -0.296173942709E+03   -0.15774E-02   -0.50575E-02 50704   0.159E+00    0.712E-01
DAV:   4    -0.296171926654E+03    0.20161E-02   -0.48905E-03 39808   0.790E-01    0.182E-01
DAV:   5    -0.296171673558E+03    0.25310E-03   -0.79084E-04 54088   0.278E-01    0.737E-02
DAV:   6    -0.296171690340E+03   -0.16782E-04   -0.90412E-05 43264   0.691E-02    0.464E-02
DAV:   7    -0.296171702822E+03   -0.12481E-04   -0.51782E-06 23048   0.286E-02    0.214E-02
DAV:   8    -0.296171719120E+03   -0.16299E-04   -0.58207E-06 20864   0.266E-02    0.322E-03
DAV:   9    -0.296171721383E+03   -0.22631E-05   -0.32750E-06 19240   0.187E-02
   1 F= -.29617172E+03 E0= -.29616438E+03  d E =-.146729E-01

Ag2Hg, as DFT relaxed it:
Cmcm; a 3.045, b 15.018, c 4.816, α 90.0, β 90.0, γ 90.0
Ag 4c 0.500 0.777 0.750
Ag 4c 0.500 0.559 0.250
Hg 4c 0.000 0.610 0.750
Ag has 12 neighbours at 2.90–3.05 Å; Hg has 12 neighbours at 2.93–3.05 Å.

The relaxation of Ag2Hg on the coarser k-mesh, printed by the script:
step   energy/eV  volume/Å³  force/(eV/Å)  pressure/GPa  cycles
   1  -172.32562    112.384        0.0235        -1.801      10
   2  -172.34145    110.025        0.0191        -0.024      10
   3   -172.3461    109.794        0.0139         0.262      12
   4  -172.34685    110.124        0.0013         0.024      14

VASP's OSZICAR for Ag2Hg, on the final 11×7×5 k-mesh:
       N       E                     dE             d eps       ncg     rms          rms(c)
DAV:   1    -0.172490647761E+03   -0.17249E+03   -0.22526E+00 22313   0.153E+01    0.258E+00
DAV:   2    -0.172393701860E+03    0.96946E-01   -0.40463E-01 24416   0.922E+00    0.136E+00
DAV:   3    -0.172395151750E+03   -0.14499E-02   -0.31848E-02 24928   0.135E+00    0.817E-01
DAV:   4    -0.172393980708E+03    0.11710E-02   -0.39414E-03 21504   0.856E-01    0.126E-01
DAV:   5    -0.172393908432E+03    0.72276E-04   -0.58965E-04 25968   0.372E-01    0.585E-02
DAV:   6    -0.172393928889E+03   -0.20457E-04   -0.79678E-05 25152   0.916E-02    0.303E-02
DAV:   7    -0.172393933503E+03   -0.46141E-05   -0.59321E-06 15440   0.259E-02    0.912E-03
DAV:   8    -0.172393940654E+03   -0.71506E-05   -0.24506E-06 10800   0.193E-02    0.205E-03
DAV:   9    -0.172393942926E+03   -0.22718E-05   -0.10801E-06 10304   0.142E-02    0.101E-03
DAV:  10    -0.172393942785E+03    0.14027E-06   -0.60437E-07 10304   0.101E-02
   1 F= -.17239394E+03 E0= -.17239020E+03  d E =-.749403E-02
